# A search for the easiest sulfiding for S64: NaLi6Cr8CuO28

Its self-consistent runs, the preliminary ones and those for corrections included. Energies and band edges depend on the cutoff and k-points, and different programs and functionals share no zero
| Program | Functional | Cutoff (eV) | Cell | Å³/atom | k-points | Energy (eV) | Pressure (GPa) | Largest force (eV/Å) |
| --- | --- | --- | --- | --- | --- | --- | --- | --- |
| VASP | r2scan+rvv10 (spin) | 500 | Cr2O4 | 9.446 | 15 | −69.44684 |  | 0.5802 |
| VASP | r2scan+rvv10 (spin) | 600 | Cr2O4 | 9.347 | 24 | −69.55404 | 0.159 | 0.0104 |
| VASP | r2scan+rvv10 | 500 | Cr2O4 | 9.347 | 36 | −67.06453 |  | 0.4733 |
| VASP | r2scan+rvv10 (spin) | 500 | Cr2O4 | 9.347 | 36 | −69.50842 |  | 0.0402 |
| VASP | r2scan+rvv10 (spin) | 500 | Cr2O4 | 9.347 | 36 | −69.07031 |  | 0.0189 |
| VASP | r2scan+rvv10 (spin) | 500 | Cr4O8 | 9.347 | 27 | −138.33828 |  | 0.5509 |
| VASP | r2scan+rvv10 (spin) | 500 | Cr2O4 | 9.347 | 36 | −69.50250 |  | 0.0164 |
| VASP | r2scan+rvv10 (spin) | 500 | Cr4O8 | 9.347 | 28 | −138.38355 |  | 0.1858 |
| VASP | r2scan+rvv10 (spin) | 500 | Cr4O8 | 9.347 | 20 | −138.32255 |  | 0.5496 |
| VASP | r2scan+rvv10 (spin) | 500 | Cr2O4 | 10.667 | 33 | −68.79815 |  | 0.2760 |
| VASP | r2scan+rvv10 (spin) | 500 | Cr2O4 | 10.667 | 33 | −68.33418 |  | 0.6252 |
| VASP | r2scan+rvv10 (spin) | 500 | Cr4O8 | 10.667 | 18 | −136.88034 |  | 0.5671 |
| VASP | r2scan+rvv10 (spin) | 600 | Cr4O8 | 9.329 | 15 | −138.52762 | 0.012 | 0.0085 |
| VASP | r2scan+rvv10 (spin) | 600 | Cr2O4 | 9.347 | 90 | −69.55144 | 0.165 | 0.0389 |
| VASP | r2scan+rvv10 (spin) | 600 | Cr4O8 | 9.329 | 50 | −138.52613 | 0.019 | 0.0126 |
| VASP | r2scan+rvv10 (spin) | 500 | Cr2Cu2O8 | 11.784 | 12 | −117.66604 |  | 0.3391 |
| VASP | r2scan+rvv10 (spin) | 600 | Cr2Cu2O8 | 11.363 | 18 | −117.73341 | −0.039 | 0.0259 |
| VASP | r2scan+rvv10 | 500 | Cr2Cu2O8 | 11.363 | 32 | −117.34737 |  | 0.2234 |
| VASP | r2scan+rvv10 (spin) | 500 | Cr2Cu2O8 | 11.363 | 32 | −117.71003 |  | 0.0407 |
| VASP | r2scan+rvv10 (spin) | 500 | Cr2Cu2O8 | 11.363 | 32 | −117.71237 |  | 0.3214 |
| VASP | r2scan+rvv10 (spin) | 500 | Cr2Cu2O8 | 11.363 | 32 | −117.71005 |  | 0.0414 |
| VASP | r2scan+rvv10 (spin) | 500 | Cr4Cu4O16 | 11.363 | 22 | −235.30461 |  | 0.0439 |
| VASP | r2scan+rvv10 (spin) | 500 | Cr2Cu2O8 | 12.967 | 24 | −116.40309 |  | 2.3623 |
| VASP | r2scan+rvv10 (spin) | 500 | Cr2Cu2O8 | 12.967 | 24 | −116.38290 |  | 2.1810 |
| VASP | r2scan+rvv10 (spin) | 500 | Cr2Cu2O8 | 12.967 | 24 | −116.40309 |  | 2.3639 |
| VASP | r2scan+rvv10 (spin) | 600 | Cr2Cu2O8 | 11.459 | 12 | −117.76580 | −0.053 | 0.0131 |
| VASP | r2scan+rvv10 (spin) | 600 | Cr2Cu2O8 | 11.459 | 32 | −117.76660 | −0.052 | 0.0125 |
| VASP | r2scan+rvv10 (spin) | 500 | Li12Cr6O24 | 12.686 | 6 | −376.55253 |  | 0.2661 |
| VASP | r2scan+rvv10 | 600 | Li12Cr6O24 | 12.293 | 4 | −376.80298 | 0.001 | 0.0077 |
| VASP | r2scan+rvv10 | 600 | Li12Cr6O24 | 12.293 | 12 | −376.80164 | −0.055 | 0.0204 |
| VASP | r2scan+rvv10 (spin) | 500 | Li8Cr8O28 | 12.017 | 6 | −413.57593 |  | 0.5898 |
| VASP | r2scan+rvv10 | 600 | Li8Cr8O28 | 11.197 | 4 | −414.15874 | −0.019 | 0.0289 |
| VASP | r2scan+rvv10 | 600 | Li8Cr8O28 | 11.197 | 17 | −414.15630 | −0.060 | 0.0321 |
| VASP | r2scan+rvv10 (spin) | 500 | Na8Cr8O28 | 14.284 | 7 | −406.46930 |  | 0.4384 |
| VASP | r2scan+rvv10 | 600 | Na8Cr8O28 | 13.567 | 6 | −406.82836 | 0.008 | 0.0196 |
| VASP | r2scan+rvv10 | 600 | Na8Cr8O28 | 13.567 | 19 | −406.82998 | 0.039 | 0.0199 |
| VASP | r2scan+rvv10 (spin) | 500 | Cr2O4 | 9.441 | 15 | −69.49959 |  | 0.0066 |
| VASP | r2scan+rvv10 (spin) | 600 | Cr2O4 | 9.351 | 24 | −69.55397 | 0.070 | 0.0089 |
| VASP | r2scan+rvv10 | 500 | Cr2O4 | 9.351 | 36 | −67.06224 |  | 0.4784 |
| VASP | r2scan+rvv10 (spin) | 500 | Cr2O4 | 9.351 | 36 | −69.50834 |  | 0.0333 |
| VASP | r2scan+rvv10 (spin) | 500 | Cr2O4 | 9.351 | 36 | −69.07006 |  | 0.0233 |
| VASP | r2scan+rvv10 (spin) | 500 | Cr4O8 | 9.351 | 18 | −138.33702 |  | 0.5544 |
| VASP | r2scan+rvv10 (spin) | 500 | Cr2O4 | 9.351 | 36 | −69.50260 |  | 0.0087 |
| VASP | r2scan+rvv10 (spin) | 500 | Cr4O8 | 9.351 | 28 | −138.38333 |  | 0.1787 |
| VASP | r2scan+rvv10 (spin) | 500 | Cr4O8 | 9.351 | 20 | −138.32241 |  | 0.5362 |
| VASP | r2scan+rvv10 (spin) | 500 | Cr2O4 | 10.671 | 33 | −68.79477 |  | 0.2730 |
| VASP | r2scan+rvv10 (spin) | 500 | Cr2O4 | 10.671 | 33 | −68.33126 |  | 0.6328 |
| VASP | r2scan+rvv10 (spin) | 500 | Cr4O8 | 10.671 | 18 | −136.87305 |  | 0.5643 |
| VASP | r2scan+rvv10 (spin) | 600 | Cr2O4 | 9.351 | 90 | −69.55148 | 0.059 | 0.0321 |
| VASP | r2scan+rvv10 (spin) | 500 | Li4Cr4O14 | 13.058 | 9 | −206.85701 |  | 0.4272 |
| VASP | r2scan+rvv10 | 600 | Li4Cr4O14 | 12.621 | 6 | −207.03394 | −0.110 | 0.0251 |
| VASP | r2scan+rvv10 | 600 | Li4Cr4O14 | 12.621 | 24 | −207.03532 | −0.237 | 0.0273 |
| VASP | r2scan+rvv10 (spin) | 500 | Na4Cr4O14 | 14.420 | 14 | −203.07774 |  | 0.5308 |
| VASP | r2scan+rvv10 | 600 | Na4Cr4O14 | 13.364 | 7 | −203.35813 | −0.019 | 0.0157 |
| VASP | r2scan+rvv10 | 600 | Na4Cr4O14 | 13.364 | 38 | −203.35886 | −0.043 | 0.0163 |
| VASP | r2scan+rvv10 | 600 | S1H2 | 650.000 | 1 | −14.82476 | −0.001 | 0.0001 |
| VASP | r2scan+rvv10 | 600 | O1H2 | 650.000 | 1 | −15.06425 | −0.002 | 0.0013 |
| VASP | r2scan+rvv10 | 600 | O1H2 | 650.000 | 1 | −15.06426 | −0.002 | 0.0012 |
| VASP | r2scan+rvv10 (spin) | 500 | Cr4O6 | 9.773 | 13 | −125.14555 |  | 0.0436 |
| VASP | r2scan+rvv10 (spin) | 600 | Cr4O6 | 9.686 | 10 | −125.20748 | 0.102 | 0.0005 |
| VASP | r2scan+rvv10 | 500 | Cr4O6 | 9.686 | 13 | −117.00098 |  | 1.2994 |
| VASP | r2scan+rvv10 (spin) | 500 | Cr4O6 | 9.686 | 13 | −125.14691 |  | 0.0029 |
| VASP | r2scan+rvv10 (spin) | 500 | Cr4O6 | 9.686 | 13 | −125.13954 |  | 0.4577 |
| VASP | r2scan+rvv10 (spin) | 500 | Cr4O6 | 9.686 | 13 | −125.25606 |  | 0.2017 |
| VASP | r2scan+rvv10 (spin) | 500 | Cr4O6 | 9.686 | 13 | −125.39213 |  | 0.3998 |
| VASP | r2scan+rvv10 (spin) | 500 | Cr8O12 | 9.686 | 16 | −250.62409 |  | 0.5019 |
| VASP | r2scan+rvv10 (spin) | 600 | Cr4O6 | 9.569 | 10 | −125.51719 | 0.011 | 0.0075 |
| VASP | r2scan+rvv10 (spin) | 600 | Cr8O12 | 9.587 | 8 | −250.88161 | 0.010 | 0.0080 |
| VASP | r2scan+rvv10 (spin) | 500 | Cu2O2 | 10.677 | 42 | −35.73753 |  | 0.0055 |
| VASP | r2scan+rvv10 (spin) | 600 | Cu2O2 | 10.638 | 57 | −35.72753 | −0.049 | 0.0028 |
| VASP | r2scan+rvv10 | 500 | Cu2O2 | 10.638 | 86 | −35.61277 |  | 0.0047 |
| VASP | r2scan+rvv10 (spin) | 500 | Cu2O2 | 10.638 | 86 | −35.73979 |  | 0.0046 |
| VASP | r2scan+rvv10 (spin) | 500 | Cu2O2 | 10.638 | 86 | −35.78829 |  | 0.0045 |
| VASP | r2scan+rvv10 (spin) | 500 | Cu4O4 | 10.638 | 48 | −71.57899 |  | 0.0021 |
| VASP | r2scan+rvv10 (spin) | 500 | Cu4O4 | 10.638 | 48 | −71.57279 |  | 0.0023 |
| VASP | r2scan+rvv10 (spin) | 500 | Cu4O4 | 10.638 | 50 | −71.60525 |  | 0.1669 |
| VASP | r2scan+rvv10 (spin) | 500 | Cu2O2 | 10.638 | 95 | −35.73916 |  | 0.0037 |
| VASP | r2scan+rvv10 (spin) | 500 | Cu8O8 | 10.638 | 24 | −143.19536 |  | 0.0030 |
| VASP | r2scan+rvv10 (spin) | 500 | Cu4O4 | 10.638 | 44 | −71.63943 |  | 0.0031 |
| VASP | r2scan+rvv10 (spin) | 500 | Cu2O2 | 10.638 | 88 | −35.73871 |  | 0.0046 |
| VASP | r2scan+rvv10 (spin) | 600 | Cu4O4 | 10.655 | 21 | −71.61339 | 0.177 | 0.0060 |
| VASP | r2scan+rvv10 | 600 | Cu2O2 | 10.623 | 57 | −35.60779 | −0.073 | 0.0116 |
| VASP | r2scan+rvv10 (spin) | 600 | Cu4O4 | 10.655 | 58 | −71.61342 | −0.103 | 0.0072 |
| VASP | r2scan+rvv10 | 600 | Cu2O2 | 10.623 | 728 | −35.60753 | −0.064 | 0.0119 |
| VASP | r2scan+rvv10 (spin) | 500 | Li8S4O16 | 11.763 | 8 | −213.84761 |  | 0.1291 |
| VASP | r2scan+rvv10 | 600 | Li8S4O16 | 11.440 | 6 | −214.01570 | 0.088 | 0.0213 |
| VASP | r2scan+rvv10 | 600 | Li8S4O16 | 11.440 | 22 | −214.01426 | −0.037 | 0.0200 |
| VASP | r2scan+rvv10 (spin) | 500 | Na6Li6S6O24 | 11.964 | 4 | −314.97034 |  | 0.2891 |
| VASP | r2scan+rvv10 | 600 | Na6Li6S6O24 | 11.415 | 4 | −315.36672 | −0.060 | 0.0264 |
| VASP | r2scan+rvv10 | 600 | Na6Li6S6O24 | 11.415 | 9 | −315.36732 | −0.128 | 0.0253 |
| VASP | r2scan+rvv10 (spin) | 500 | Li1Cr3O6 | 9.409 | 20 | −111.44616 |  | 0.2773 |
| VASP | r2scan+rvv10 (spin) | 600 | Li1Cr3O6 | 9.362 | 40 | −111.51519 | 0.083 | 0.0241 |
| VASP | r2scan+rvv10 | 500 | Li1Cr3O6 | 9.362 | 46 | −107.08916 |  | 1.2756 |
| VASP | r2scan+rvv10 (spin) | 500 | Li1Cr3O6 | 9.362 | 46 | −111.45206 |  | 0.0268 |
| VASP | r2scan+rvv10 (spin) | 500 | Li1Cr3O6 | 9.362 | 46 | −111.14399 |  | 0.7994 |
| VASP | r2scan+rvv10 (spin) | 500 | Li1Cr3O6 | 9.362 | 46 | −111.19592 |  | 0.5392 |
| VASP | r2scan+rvv10 (spin) | 500 | Li1Cr3O6 | 9.362 | 46 | −110.99137 |  | 0.4145 |
| VASP | r2scan+rvv10 (spin) | 500 | Li2Cr6O12 | 9.362 | 42 | −222.21028 |  | 0.9459 |
| VASP | r2scan+rvv10 (spin) | 500 | Li1Cr3O6 | 9.362 | 51 | −111.45313 |  | 0.0272 |
| VASP | r2scan+rvv10 (spin) | 500 | Li2Cr6O12 | 9.362 | 28 | −222.79681 |  | 0.1027 |
| VASP | r2scan+rvv10 (spin) | 500 | Li2Cr6O12 | 9.362 | 42 | −222.23931 |  | 0.9699 |
| VASP | r2scan+rvv10 (spin) | 500 | Li1Cr3O6 | 10.683 | 39 | −110.40374 |  | 1.0713 |
| VASP | r2scan+rvv10 (spin) | 500 | Li1Cr3O6 | 10.683 | 39 | −110.09716 |  | 1.0684 |
| VASP | r2scan+rvv10 (spin) | 500 | Li1Cr3O6 | 10.683 | 39 | −110.14660 |  | 1.0732 |
| VASP | r2scan+rvv10 (spin) | 500 | Li1Cr3O6 | 10.683 | 39 | −109.94386 |  | 1.2009 |
| VASP | r2scan+rvv10 (spin) | 600 | Li2Cr6O12 | 9.369 | 26 | −222.59309 | 0.003 | 0.0338 |
| VASP | r2scan+rvv10 (spin) | 600 | Li2Cr6O12 | 9.369 | 122 | −222.59255 | −0.019 | 0.0332 |
| VASP | r2scan+rvv10 (spin) | 600 | Li1Cr3O6 | 9.362 | 138 | −111.51558 | 0.036 | 0.0190 |
| VASP | r2scan+rvv10 (spin) | 500 | Cr2O4 | 9.461 | 24 | −69.47463 |  | 0.1283 |
| VASP | r2scan+rvv10 (spin) | 600 | Cr2O4 | 9.354 | 35 | −69.55399 | −0.039 | 0.0063 |
| VASP | r2scan+rvv10 | 500 | Cr2O4 | 9.354 | 54 | −67.06571 |  | 0.4992 |
| VASP | r2scan+rvv10 (spin) | 500 | Cr2O4 | 9.354 | 54 | −69.51106 |  | 0.0340 |
| VASP | r2scan+rvv10 (spin) | 500 | Cr2O4 | 9.354 | 54 | −69.06635 |  | 0.0327 |
| VASP | r2scan+rvv10 (spin) | 500 | Cr4O8 | 9.354 | 27 | −138.34040 |  | 0.5396 |
| VASP | r2scan+rvv10 (spin) | 500 | Cr2O4 | 9.354 | 54 | −69.50243 |  | 0.0241 |
| VASP | r2scan+rvv10 (spin) | 500 | Cr4O8 | 9.354 | 35 | −138.38246 |  | 0.1920 |
| VASP | r2scan+rvv10 (spin) | 500 | Cr2O4 | 9.354 | 56 | −69.50778 |  | 0.0486 |
| VASP | r2scan+rvv10 (spin) | 500 | Cr4O8 | 9.354 | 30 | −138.32632 |  | 0.5344 |
| VASP | r2scan+rvv10 (spin) | 500 | Cr2O4 | 10.674 | 48 | −68.79099 |  | 0.2787 |
| VASP | r2scan+rvv10 (spin) | 500 | Cr2O4 | 10.674 | 48 | −68.32616 |  | 0.6172 |
| VASP | r2scan+rvv10 (spin) | 500 | Cr4O8 | 10.674 | 26 | −136.86800 |  | 0.5656 |
| VASP | r2scan+rvv10 (spin) | 600 | Cr4O8 | 9.326 | 20 | −138.52359 | 0.123 | 0.0120 |
| VASP | r2scan+rvv10 (spin) | 600 | Cr2O4 | 9.354 | 144 | −69.55137 | −0.036 | 0.0465 |
| VASP | r2scan+rvv10 (spin) | 600 | Cr4O8 | 9.326 | 80 | −138.52582 | 0.093 | 0.0137 |
| VASP | r2scan+rvv10 (spin) | 500 | Li1Cr1O2 | 8.765 | 28 | −41.91269 |  | 0.0961 |
| VASP | r2scan+rvv10 (spin) | 600 | Li1Cr1O2 | 8.690 | 16 | −41.92983 | −0.056 | 0.0001 |
| VASP | r2scan+rvv10 | 500 | Li1Cr1O2 | 8.690 | 16 | −39.85148 |  | 0.3866 |
| VASP | r2scan+rvv10 (spin) | 500 | Li1Cr1O2 | 8.690 | 16 | −41.91296 |  | 0.0290 |
| VASP | r2scan+rvv10 (spin) | 500 | Li2Cr2O4 | 8.690 | 31 | −83.92947 |  | 0.2101 |
| VASP | r2scan+rvv10 (spin) | 500 | Li1Cr1O2 | 8.690 | 28 | −41.91355 |  | 0.0294 |
| VASP | r2scan+rvv10 (spin) | 500 | Li2Cr2O4 | 8.690 | 14 | −83.82981 |  | 0.0198 |
| VASP | r2scan+rvv10 (spin) | 500 | Li2Cr2O4 | 8.690 | 20 | −83.92643 |  | 0.2103 |
| VASP | r2scan+rvv10 (spin) | 500 | Li4Cr4O8 | 8.690 | 21 | −167.86086 |  | 0.2120 |
| VASP | r2scan+rvv10 (spin) | 500 | Li1Cr1O2 | 8.690 | 35 | −41.91367 |  | 0.0279 |
| VASP | r2scan+rvv10 (spin) | 600 | Li4Cr4O8 | 8.585 | 13 | −167.98502 | −0.003 | 0.0019 |
| VASP | r2scan+rvv10 (spin) | 500 | Cr4Cu2O8 | 10.211 | 4 | −161.06747 |  | 0.0364 |
| VASP | r2scan+rvv10 (spin) | 600 | Cr4Cu2O8 | 10.112 | 8 | −161.12637 | 0.067 | 0.0051 |
| VASP | r2scan+rvv10 | 500 | Cr4Cu2O8 | 10.112 | 10 | −154.03301 |  | 0.1027 |
| VASP | r2scan+rvv10 (spin) | 500 | Cr4Cu2O8 | 10.112 | 10 | −161.07987 |  | 0.0103 |
| VASP | r2scan+rvv10 (spin) | 500 | Cr4Cu2O8 | 10.112 | 18 | −160.86677 |  | 0.2372 |
| VASP | r2scan+rvv10 (spin) | 500 | Cr4Cu2O8 | 10.112 | 10 | −161.07987 |  | 0.0060 |
| VASP | r2scan+rvv10 (spin) | 500 | Cr4Cu2O8 | 10.110 | 13 | −161.03070 |  | 0.3782 |
| VASP | r2scan+rvv10 (spin) | 500 | Cr4Cu2O8 | 10.112 | 8 | −161.07420 |  | 0.0066 |
| VASP | r2scan+rvv10 (spin) | 500 | Cr4Cu2O8 | 10.110 | 13 | −161.02974 |  | 0.4143 |
| VASP | r2scan+rvv10 (spin) | 500 | Cr4Cu2O8 | 10.110 | 13 | −161.05730 |  | 0.1315 |
| VASP | r2scan+rvv10 (spin) | 500 | Cr4Cu2O8 | 10.110 | 13 | −161.05796 |  | 0.1387 |
| VASP | r2scan+rvv10 (spin) | 500 | Cr4Cu2O8 | 10.110 | 18 | −160.80609 |  | 0.4406 |
| VASP | r2scan+rvv10 (spin) | 500 | Cr4Cu2O8 | 10.110 | 18 | −160.83480 |  | 0.4624 |
| VASP | r2scan+rvv10 (spin) | 500 | Cr4Cu2O8 | 10.110 | 24 | −160.86048 |  | 0.6720 |
| VASP | r2scan+rvv10 (spin) | 500 | Cr4Cu2O8 | 10.110 | 24 | −160.85189 |  | 0.6085 |
| VASP | r2scan+rvv10 (spin) | 600 | Cr4Cu2O8 | 10.064 | 12 | −161.19788 | −0.272 | 0.0296 |
| VASP | r2scan+rvv10 (spin) | 600 | Cr4Cu2O8 | 10.112 | 20 | −161.13022 | 0.080 | 0.0009 |
| VASP | r2scan+rvv10 (spin) | 600 | Cr4Cu2O8 | 10.064 | 40 | −161.20014 | −0.377 | 0.0302 |
| VASP | r2scan+rvv10 (spin) | 500 | Cr4Cu2O8 | 10.064 | 18 | −161.15403 |  | 0.0236 |
| VASP | r2scan+rvv10 (spin) | 500 | Cr4Cu2O8 | 10.064 | 18 | −161.14887 |  | 0.3469 |
| VASP | r2scan+rvv10 (spin) | 500 | Cr4Cu2O8 | 10.064 | 18 | −161.15402 |  | 0.0222 |
| VASP | r2scan+rvv10 (spin) | 600 | Cr4Cu2O8 | 9.941 | 9 | −161.22983 | 0.172 | 0.0093 |
| VASP | r2scan+rvv10 (spin) | 600 | Cr4Cu2O8 | 9.941 | 22 | −161.23249 | 0.027 | 0.0096 |
| VASP | r2scan+rvv10 (spin) | 500 | Li2Cr4O8 | 9.788 | 8 | −153.26216 |  | 0.0977 |
| VASP | r2scan+rvv10 (spin) | 600 | Li2Cr4O8 | 9.722 | 8 | −153.34190 | 0.057 | 0.0024 |
| VASP | r2scan+rvv10 | 500 | Li2Cr4O8 | 9.722 | 10 | −146.91442 |  | 0.0081 |
| VASP | r2scan+rvv10 (spin) | 500 | Li2Cr4O8 | 9.722 | 10 | −153.26297 |  | 0.0030 |
| VASP | r2scan+rvv10 (spin) | 500 | Li2Cr4O8 | 9.722 | 18 | −153.14323 |  | 0.1182 |
| VASP | r2scan+rvv10 (spin) | 500 | Li4Cr8O16 | 9.722 | 15 | −306.26781 |  | 0.1804 |
| VASP | r2scan+rvv10 (spin) | 500 | Li2Cr4O8 | 9.722 | 11 | −153.26384 |  | 0.0058 |
| VASP | r2scan+rvv10 (spin) | 600 | Li2Cr4O8 | 9.722 | 20 | −153.34094 | 0.092 | 0.0132 |
| VASP | r2scan+rvv10 (spin) | 500 | Na4Cr2O8 | 13.442 | 12 | −121.52844 |  | 0.3292 |
| VASP | r2scan+rvv10 | 600 | Na4Cr2O8 | 13.158 | 8 | −121.58973 | 0.057 | 0.0113 |
| VASP | r2scan+rvv10 | 600 | Na4Cr2O8 | 13.158 | 32 | −121.59050 | 0.120 | 0.0107 |

Further known sources of error: forms, sites, paths or phases that the search missed.
